# A comparison of methods: Y2Si3Se3F30 (part 1 of 2)

The nominal charges in Y2Si3Se3F30 are Y +3, Si +4, Se +4 and F -1.

VASP's OUTCAR for polymorph F1, relaxed in r2SCAN+D3(BJ)
  FREE ENERGIE OF THE ION-ELECTRON SYSTEM (eV)
  ---------------------------------------------------
  free  energy   TOTEN  =      -317.87374863 eV
  energy  without entropy=     -317.87374863  energy(sigma->0) =     -317.87374863
 Edisp (eV)   -1.59010
  in kB      -2.65737    -2.52437    -2.36151    -0.02494    -0.05806     0.00045
  external pressure =       -2.51 kB  Pullay stress =        0.00 kB
 VOLUME and BASIS-vectors are now :
 -----------------------------------------------------------------------------
  energy-cutoff  :      600.00
  volume of cell :      547.01
      direct lattice vectors                 reciprocal lattice vectors
     6.252086398  0.007272016 -0.004698196     0.159971902 -0.028697611 -0.010757051
     1.346847363  7.505815718  0.005462194    -0.000162063  0.133265937 -0.009390530
     0.931573827  0.822680896 11.659018733     0.000064539 -0.000073999  0.085770576
  length of vectors
     6.252092393  7.625699787 11.725073623     0.162881172  0.133596476  0.085770632

VASP's OUTCAR for polymorph F1, relaxed in r2SCAN+D4
  FREE ENERGIE OF THE ION-ELECTRON SYSTEM (eV)
  ---------------------------------------------------
  free  energy   TOTEN  =      -317.85040878 eV
  energy  without entropy=     -317.85040878  energy(sigma->0) =     -317.85040878
  Edisp (eV):   -1.56486
  in kB      -2.68234    -2.54479    -2.40037    -0.02062    -0.03918    -0.00990
  external pressure =       -2.54 kB  Pullay stress =        0.00 kB
 VOLUME and BASIS-vectors are now :
 -----------------------------------------------------------------------------
  energy-cutoff  :      600.00
  volume of cell :      547.61
      direct lattice vectors                 reciprocal lattice vectors
     6.255363338  0.007512801 -0.005460495     0.159887918 -0.028695108 -0.010724532
     1.347837654  7.507213849  0.007705812    -0.000168261  0.133245098 -0.009428996
     0.930694094  0.826554955 11.663787107     0.000074964 -0.000101464  0.085736655
  length of vectors
     6.255370233  7.627252814 11.730017659     0.162796103  0.133578406  0.085736748

VASP's OUTCAR for polymorph F3, relaxed in r2SCAN+D3(BJ)
  FREE ENERGIE OF THE ION-ELECTRON SYSTEM (eV)
  ---------------------------------------------------
  free  energy   TOTEN  =      -317.79246477 eV
  energy  without entropy=     -317.79246477  energy(sigma->0) =     -317.79246477
 Edisp (eV)   -1.58498
  in kB      -2.29166    -2.18555    -2.57417    -0.02757    -0.09501     0.00979
  external pressure =       -2.35 kB  Pullay stress =        0.00 kB
 VOLUME and BASIS-vectors are now :
 -----------------------------------------------------------------------------
  energy-cutoff  :      600.00
  volume of cell :      547.67
      direct lattice vectors                 reciprocal lattice vectors
     6.176640712  0.000409507 -0.009871141     0.161906730 -0.030035545  0.002775969
     1.389968768  7.493372371  0.008004847    -0.000058169  0.133495018 -0.030859986
     0.304678000  2.736303424 11.836206013     0.000135066 -0.000115332  0.084509718
  length of vectors
     6.176648614  7.621201135 12.152199715     0.164692529  0.137015554  0.084509905

VASP's OUTCAR for polymorph F3, relaxed in r2SCAN+D4
  FREE ENERGIE OF THE ION-ELECTRON SYSTEM (eV)
  ---------------------------------------------------
  free  energy   TOTEN  =      -317.77094747 eV
  energy  without entropy=     -317.77094747  energy(sigma->0) =     -317.77094747
  Edisp (eV):   -1.56297
  in kB      -1.75927    -1.69172    -2.23729    -0.06427    -0.02643     0.00823
  external pressure =       -1.90 kB  Pullay stress =        0.00 kB
 VOLUME and BASIS-vectors are now :
 -----------------------------------------------------------------------------
  energy-cutoff  :      600.00
  volume of cell :      548.04
      direct lattice vectors                 reciprocal lattice vectors
     6.177633262  0.001039112 -0.011818694     0.161884763 -0.030055935  0.002831321
     1.390957997  7.492724284  0.009157372    -0.000081515  0.133515665 -0.030869110
     0.301296215  2.738541617 11.843997101     0.000161602 -0.000133221  0.084457648
  length of vectors
     6.177644655  7.620745711 12.160207931     0.164675596  0.137037737  0.084457908

VASP's OUTCAR for polymorph S95, relaxed in r2SCAN+D3(BJ)
  FREE ENERGIE OF THE ION-ELECTRON SYSTEM (eV)
  ---------------------------------------------------
  free  energy   TOTEN  =      -317.68644263 eV
  energy  without entropy=     -317.68644263  energy(sigma->0) =     -317.68644263
 Edisp (eV)   -1.48258
  in kB      -1.87881    -1.84382    -2.12572     0.01867     0.00878    -0.00358
  external pressure =       -1.95 kB  Pullay stress =        0.00 kB
 VOLUME and BASIS-vectors are now :
 -----------------------------------------------------------------------------
  energy-cutoff  :      600.00
  volume of cell :      589.30
      direct lattice vectors                 reciprocal lattice vectors
     7.505185706  0.003338093  0.024530385     0.133144779  0.025517392  0.026030115
    -1.424859979  7.439290947 -0.004557528    -0.000194830  0.134409410  0.041318718
    -1.440448135 -3.244935040 10.548951685    -0.000309697 -0.000001268  0.094753471
  length of vectors
     7.505226537  7.574516257 11.130358300     0.138044327  0.140617082  0.094753977

VASP's OUTCAR for polymorph S95, relaxed in r2SCAN+D4
  FREE ENERGIE OF THE ION-ELECTRON SYSTEM (eV)
  ---------------------------------------------------
  free  energy   TOTEN  =      -317.67088647 eV
  energy  without entropy=     -317.67088647  energy(sigma->0) =     -317.67088647
  Edisp (eV):   -1.46096
  in kB      -2.35196    -2.41598    -2.57346     0.01565    -0.00223     0.08018
  external pressure =       -2.45 kB  Pullay stress =        0.00 kB
 VOLUME and BASIS-vectors are now :
 -----------------------------------------------------------------------------
  energy-cutoff  :      600.00
  volume of cell :      591.64
      direct lattice vectors                 reciprocal lattice vectors
     7.512168293  0.002310694  0.030310659     0.133005114  0.025542171  0.025871348
    -1.427207962  7.441684368 -0.009694902    -0.000207891  0.134392086  0.041278260
    -1.433277884 -3.251392316 10.578533000    -0.000381290  0.000049980  0.094494767
  length of vectors
     7.512229798  7.577313693 11.159354727     0.137884334  0.140588658  0.094495549

VASP's OUTCAR for polymorph S95, relaxed in r2SCAN+rVV10
  FREE ENERGIE OF THE ION-ELECTRON SYSTEM (eV)
  ---------------------------------------------------
  free  energy   TOTEN  =      -306.96974994 eV
  energy  without entropy=     -306.96974994  energy(sigma->0) =     -306.96974994
  in kB      -2.80393    -2.91438    -2.98196    -0.01937     0.03987     0.23225
  external pressure =       -2.90 kB  Pullay stress =        0.00 kB
 VOLUME and BASIS-vectors are now :
 -----------------------------------------------------------------------------
  energy-cutoff  :      600.00
  volume of cell :      583.60
      direct lattice vectors                 reciprocal lattice vectors
     7.488705936  0.000022773 -0.012387946     0.133578250  0.025469356  0.026543261
    -1.424991635  7.429257693  0.042552471     0.000069566  0.134374008  0.042300630
    -1.452795953 -3.296541237 10.474324435     0.000157700 -0.000515779  0.095331095
  length of vectors
     7.488716183  7.564805466 11.076518974     0.138551008  0.140874846  0.095332621

VASP's OUTCAR for polymorph F2, relaxed in r2SCAN+D3(BJ)
  FREE ENERGIE OF THE ION-ELECTRON SYSTEM (eV)
  ---------------------------------------------------
  free  energy   TOTEN  =      -317.92297379 eV
  energy  without entropy=     -317.92297379  energy(sigma->0) =     -317.92297379
 Edisp (eV)   -1.61060
  in kB      -2.58451    -2.37736    -2.75675    -0.04852    -0.01283    -0.02508
  external pressure =       -2.57 kB  Pullay stress =        0.00 kB
 VOLUME and BASIS-vectors are now :
 -----------------------------------------------------------------------------
  energy-cutoff  :      600.00
  volume of cell :      544.09
      direct lattice vectors                 reciprocal lattice vectors
     6.155195304  0.002695779 -0.002530567     0.162475309 -0.027769906 -0.003005244
     1.286449520  7.526909914 -0.001761870    -0.000071423  0.132861318 -0.032189792
     0.703606970  2.845717554 11.743956886     0.000034999  0.000013949  0.085144700
  length of vectors
     6.155196414  7.636054500 12.104284139     0.164858803  0.136705221  0.085144708

VASP's OUTCAR for polymorph F2, relaxed in r2SCAN+D4
  FREE ENERGIE OF THE ION-ELECTRON SYSTEM (eV)
  ---------------------------------------------------
  free  energy   TOTEN  =      -317.89665109 eV
  energy  without entropy=     -317.89665109  energy(sigma->0) =     -317.89665109
  Edisp (eV):   -1.58094
  in kB      -2.49740    -2.30663    -2.65563    -0.04147    -0.01984    -0.01785
  external pressure =       -2.49 kB  Pullay stress =        0.00 kB
 VOLUME and BASIS-vectors are now :
 -----------------------------------------------------------------------------
  energy-cutoff  :      600.00
  volume of cell :      545.18
      direct lattice vectors                 reciprocal lattice vectors
     6.160628944  0.003108749 -0.003071693     0.162333614 -0.027773840 -0.002989088
     1.288088953  7.528892389 -0.002046764    -0.000083061  0.132827130 -0.032158652
     0.703393405  2.846215587 11.754106735     0.000042408  0.000015871  0.085070267
  length of vectors
     6.160630495  7.638285013 12.114236690     0.164719528  0.136664671  0.085070279

VASP's OUTCAR for polymorph S110, relaxed in r2SCAN+D3(BJ)
  FREE ENERGIE OF THE ION-ELECTRON SYSTEM (eV)
  ---------------------------------------------------
  free  energy   TOTEN  =      -317.67893260 eV
  energy  without entropy=     -317.67893260  energy(sigma->0) =     -317.67893260
 Edisp (eV)   -1.46463
  in kB      -2.84915    -2.86650    -3.12737    -0.01260    -0.03025     0.04703
  external pressure =       -2.95 kB  Pullay stress =        0.00 kB
 VOLUME and BASIS-vectors are now :
 -----------------------------------------------------------------------------
  energy-cutoff  :      600.00
  volume of cell :      596.69
      direct lattice vectors                 reciprocal lattice vectors
     7.511615810 -0.006410965  0.015759145     0.133108875 -0.026064370 -0.001892532
     1.452669964  7.417683444  0.013748952     0.000161748  0.134822544 -0.022250445
     0.498294198  1.767047576 10.710727241    -0.000196056 -0.000134717  0.093395688
  length of vectors
     7.511635077  7.558602168 10.866942177     0.135649938  0.136646357  0.093395991

VASP's OUTCAR for polymorph S110, relaxed in r2SCAN+D4
  FREE ENERGIE OF THE ION-ELECTRON SYSTEM (eV)
  ---------------------------------------------------
  free  energy   TOTEN  =      -317.66226066 eV
  energy  without entropy=     -317.66226066  energy(sigma->0) =     -317.66226066
  Edisp (eV):   -1.44681
  in kB      -2.73363    -2.70743    -3.09052    -0.02103    -0.08474    -0.04841
  external pressure =       -2.84 kB  Pullay stress =        0.00 kB
 VOLUME and BASIS-vectors are now :
 -----------------------------------------------------------------------------
  energy-cutoff  :      600.00
  volume of cell :      597.48
      direct lattice vectors                 reciprocal lattice vectors
     7.513891973 -0.003848633  0.016518980     0.133077657 -0.026101235 -0.001912624
     1.455647833  7.420801523  0.011563845     0.000117820  0.134767806 -0.022193426
     0.500112869  1.764494204 10.717405111    -0.000205243 -0.000105181  0.093333062
  length of vectors
     7.513911117  7.562231124 10.873192953     0.135626677  0.136583028  0.093333347

VASP's OUTCAR for polymorph S110, relaxed in r2SCAN+rVV10
  FREE ENERGIE OF THE ION-ELECTRON SYSTEM (eV)
  ---------------------------------------------------
  free  energy   TOTEN  =      -306.95832208 eV
  energy  without entropy=     -306.95832208  energy(sigma->0) =     -306.95832208
  in kB      -2.93456    -3.13851    -2.88223     0.04358     0.14955     0.07049
  external pressure =       -2.99 kB  Pullay stress =        0.00 kB
 VOLUME and BASIS-vectors are now :
 -----------------------------------------------------------------------------
  energy-cutoff  :      600.00
  volume of cell :      586.51
      direct lattice vectors                 reciprocal lattice vectors
     7.481791036  0.005475575 -0.069805839     0.133648453 -0.026124978 -0.003054881
     1.448162316  7.405488583  0.025018669    -0.000300492  0.135166730 -0.021604302
     0.573211978  1.694010893 10.590560411     0.000881630 -0.000491510  0.094454611
  length of vectors
     7.482118680  7.545797584 10.740494155     0.136212172  0.136882727  0.094460004

VASP's OUTCAR for polymorph S99, relaxed in r2SCAN+D3(BJ)
  FREE ENERGIE OF THE ION-ELECTRON SYSTEM (eV)
  ---------------------------------------------------
  free  energy   TOTEN  =      -317.67771680 eV
  energy  without entropy=     -317.67771680  energy(sigma->0) =     -317.67771680
 Edisp (eV)   -1.48225
  in kB      -2.28264    -2.35861    -2.41060    -0.02710     0.00412    -0.05256
  external pressure =       -2.35 kB  Pullay stress =        0.00 kB
 VOLUME and BASIS-vectors are now :
 -----------------------------------------------------------------------------
  energy-cutoff  :      600.00
  volume of cell :      588.14
      direct lattice vectors                 reciprocal lattice vectors
     7.522624104 -0.003396185 -0.006135004     0.132887820 -0.026381996 -0.039980758
     1.467502053  7.412234633 -0.013416336     0.000033609  0.134844908 -0.033435626
     3.689602254  2.612442619 10.539613950     0.000077395  0.000156293  0.094814301
  length of vectors
     7.522627372  7.556120997 11.468281626     0.141257366  0.138928368  0.094814462

VASP's OUTCAR for polymorph S99, relaxed in r2SCAN+D4
  FREE ENERGIE OF THE ION-ELECTRON SYSTEM (eV)
  ---------------------------------------------------
  free  energy   TOTEN  =      -317.66094643 eV
  energy  without entropy=     -317.66094643  energy(sigma->0) =     -317.66094643
  Edisp (eV):   -1.46398
  in kB      -2.42234    -2.48279    -2.52853    -0.03144     0.00252    -0.07034
  external pressure =       -2.48 kB  Pullay stress =        0.00 kB
 VOLUME and BASIS-vectors are now :
 -----------------------------------------------------------------------------
  energy-cutoff  :      600.00
  volume of cell :      588.80
      direct lattice vectors                 reciprocal lattice vectors
     7.524694136 -0.003250329 -0.008466388     0.132839459 -0.026385385 -0.039915268
     1.468050620  7.413387403 -0.014782058     0.000020661  0.134820421 -0.033395953
     3.687421099  2.611627065 10.545494581     0.000106678  0.000167800  0.094748368
  length of vectors
     7.524699601  7.557360909 11.472799407     0.141193977  0.138895054  0.094748577

VASP's OUTCAR for polymorph S99, relaxed in r2SCAN+rVV10
  FREE ENERGIE OF THE ION-ELECTRON SYSTEM (eV)
  ---------------------------------------------------
  free  energy   TOTEN  =      -306.95964691 eV
  energy  without entropy=     -306.95964691  energy(sigma->0) =     -306.95964691
  in kB      -2.86945    -3.15868    -2.87632    -0.09677     0.01849    -0.14478
  external pressure =       -2.97 kB  Pullay stress =        0.00 kB
 VOLUME and BASIS-vectors are now :
 -----------------------------------------------------------------------------
  energy-cutoff  :      600.00
  volume of cell :      580.60
      direct lattice vectors                 reciprocal lattice vectors
     7.502638523  0.003015915  0.049418477     0.133557046 -0.026421056 -0.039470179
     1.464026299  7.398994827  0.001058295     0.000170253  0.135124682 -0.034093955
     3.619582443  2.639860495 10.480642626    -0.000629767  0.000110937  0.095603550
  length of vectors
     7.502801883  7.542446458 11.397987119     0.141751373  0.139359630  0.095605688

VASP's OUTCAR for polymorph S101, relaxed in r2SCAN+D3(BJ)
  FREE ENERGIE OF THE ION-ELECTRON SYSTEM (eV)
  ---------------------------------------------------
  free  energy   TOTEN  =      -317.68878037 eV
  energy  without entropy=     -317.68878037  energy(sigma->0) =     -317.68878037
 Edisp (eV)   -1.50421
  in kB      -3.64239    -3.46458    -3.40434    -0.02391     0.05705    -0.03869
  external pressure =       -3.50 kB  Pullay stress =        0.00 kB
 VOLUME and BASIS-vectors are now :
 -----------------------------------------------------------------------------
  energy-cutoff  :      600.00
  volume of cell :      578.41
      direct lattice vectors                 reciprocal lattice vectors
     7.515137341  0.004118572 -0.002611689     0.133055406  0.024715543  0.012038496
    -1.382814717  7.447124518 -0.005711016    -0.000070430  0.134273904  0.009083835
    -0.805120347 -0.699592872 10.334881310     0.000033585  0.000080445  0.096767760
  length of vectors
     7.515138923  7.574422272 10.389774813     0.135865833  0.134580840  0.096767800

VASP's OUTCAR for polymorph S101, relaxed in r2SCAN+D4
  FREE ENERGIE OF THE ION-ELECTRON SYSTEM (eV)
  ---------------------------------------------------
  free  energy   TOTEN  =      -317.67147365 eV
  energy  without entropy=     -317.67147365  energy(sigma->0) =     -317.67147365
  Edisp (eV):   -1.48548
  in kB      -3.65017    -3.47189    -3.39618    -0.02091     0.05303    -0.03419
  external pressure =       -3.51 kB  Pullay stress =        0.00 kB
 VOLUME and BASIS-vectors are now :
 -----------------------------------------------------------------------------
  energy-cutoff  :      600.00
  volume of cell :      579.06
      direct lattice vectors                 reciprocal lattice vectors
     7.517252333  0.004550071 -0.002303336     0.133016060  0.024705675  0.012026043
    -1.382776338  7.447935251 -0.006220310    -0.000078481  0.134258417  0.009085483
    -0.804964411 -0.700343368 10.342192718     0.000029577  0.000086252  0.096699437
  length of vectors
     7.517254063  7.575212776 10.397086070     0.135824402  0.134565503  0.096699480

VASP's OUTCAR for polymorph S101, relaxed in r2SCAN+rVV10
  FREE ENERGIE OF THE ION-ELECTRON SYSTEM (eV)
  ---------------------------------------------------
  free  energy   TOTEN  =      -306.99020742 eV
  energy  without entropy=     -306.99020742  energy(sigma->0) =     -306.99020742
  in kB      -3.24964    -3.02088    -3.21521    -0.07328     0.02971    -0.18897
  external pressure =       -3.16 kB  Pullay stress =        0.00 kB
 VOLUME and BASIS-vectors are now :
 -----------------------------------------------------------------------------
  energy-cutoff  :      600.00
  volume of cell :      569.87
      direct lattice vectors                 reciprocal lattice vectors
     7.488499917 -0.003431757 -0.038521222     0.133608814  0.024674455  0.011549952
    -1.378362744  7.440484941  0.049480520     0.000112143  0.134355237  0.009831201
    -0.746083548 -0.747806112 10.228184694     0.000502653 -0.000557037  0.097764999
  length of vectors
     7.488599780  7.567241791 10.282588038     0.136358151  0.134714494  0.097767878

VASP's OUTCAR for polymorph S73, relaxed in r2SCAN+D3(BJ)
  FREE ENERGIE OF THE ION-ELECTRON SYSTEM (eV)
  ---------------------------------------------------
  free  energy   TOTEN  =      -317.76556524 eV
  energy  without entropy=     -317.76556524  energy(sigma->0) =     -317.76556524
 Edisp (eV)   -1.61934
  in kB      -2.81534    -2.71308    -2.75223     0.02967    -0.02977     0.09488
  external pressure =       -2.76 kB  Pullay stress =        0.00 kB
 VOLUME and BASIS-vectors are now :
 -----------------------------------------------------------------------------
  energy-cutoff  :      600.00
  volume of cell :      536.64
      direct lattice vectors                 reciprocal lattice vectors
     6.305233502 -0.004677294  0.013855421     0.158553308  0.028603794  0.030180096
    -1.368001795  7.591917881 -0.008497270     0.000048027  0.131752995  0.022621285
    -1.786611662 -1.923973323 11.209577645    -0.000195941  0.000064518  0.089189271
  length of vectors
     6.305250460  7.714189408 11.512961633     0.163915121  0.133680876  0.089189510

VASP's OUTCAR for polymorph S73, relaxed in r2SCAN+D4
  FREE ENERGIE OF THE ION-ELECTRON SYSTEM (eV)
  ---------------------------------------------------
  free  energy   TOTEN  =      -317.71746846 eV
  energy  without entropy=     -317.71746846  energy(sigma->0) =     -317.71746846
  Edisp (eV):   -1.56844
  in kB      -2.85671    -2.77000    -2.79600     0.02562    -0.02665     0.10699
  external pressure =       -2.81 kB  Pullay stress =        0.00 kB
 VOLUME and BASIS-vectors are now :
 -----------------------------------------------------------------------------
  energy-cutoff  :      600.00
  volume of cell :      537.57
      direct lattice vectors                 reciprocal lattice vectors
     6.307877219 -0.004866671  0.014524473     0.158484635  0.028594951  0.030124372
    -1.368801232  7.593745619 -0.006931827     0.000049659  0.131716870  0.022567228
    -1.786129548 -1.921858009 11.221131144    -0.000205110  0.000044355  0.089092524
  length of vectors
     6.307895818  7.716128394 11.523783282     0.163836896  0.133636133  0.089092771

VASP's OUTCAR for polymorph S838, relaxed in r2SCAN+D3(BJ)
  FREE ENERGIE OF THE ION-ELECTRON SYSTEM (eV)
  ---------------------------------------------------
  free  energy   TOTEN  =      -317.07130781 eV
  energy  without entropy=     -317.07130781  energy(sigma->0) =     -317.07130781
 Edisp (eV)   -1.53950
  in kB      -2.71710    -3.00105    -3.34875    -0.02370    -0.06993    -0.06043
  external pressure =       -3.02 kB  Pullay stress =        0.00 kB
 VOLUME and BASIS-vectors are now :
 -----------------------------------------------------------------------------
  energy-cutoff  :      600.00
  volume of cell :      566.10
      direct lattice vectors                 reciprocal lattice vectors
     5.262834221  0.002241109  0.005947497     0.190026528 -0.002853614 -0.012058988
     0.086208186  5.706191919  0.008174082    -0.000058600  0.175269436 -0.014189982
     1.219411402  1.526867637 18.854271280    -0.000059918 -0.000075086  0.053048336
  length of vectors
     5.262838059  5.706848945 18.955258755     0.190430155  0.175842925  0.053048423

VASP's OUTCAR for polymorph S838, relaxed in r2SCAN+D4
  FREE ENERGIE OF THE ION-ELECTRON SYSTEM (eV)
  ---------------------------------------------------
  free  energy   TOTEN  =      -317.10695920 eV
  energy  without entropy=     -317.10695920  energy(sigma->0) =     -317.10695920
  Edisp (eV):   -1.57410
  in kB      -2.71637    -2.99202    -3.37807    -0.02936    -0.08193    -0.05863
  external pressure =       -3.03 kB  Pullay stress =        0.00 kB
 VOLUME and BASIS-vectors are now :
 -----------------------------------------------------------------------------
  energy-cutoff  :      600.00
  volume of cell :      566.46
      direct lattice vectors                 reciprocal lattice vectors
     5.265138856  0.002095083  0.005999346     0.189943391 -0.002848429 -0.012061424
     0.086085019  5.707537375  0.007773896    -0.000053570  0.175227032 -0.014178312
     1.220078894  1.525880845 18.853458084    -0.000060420 -0.000071345  0.053050352
  length of vectors
     5.265142691  5.708191829 18.954413380     0.190347270  0.175799716  0.053050434

VASP's OUTCAR for polymorph S827, relaxed in r2SCAN+D3(BJ)
  FREE ENERGIE OF THE ION-ELECTRON SYSTEM (eV)
  ---------------------------------------------------
  free  energy   TOTEN  =      -317.05405524 eV
  energy  without entropy=     -317.05405524  energy(sigma->0) =     -317.05405524
 Edisp (eV)   -1.50964
  in kB      -3.15814    -3.42647    -3.20263     0.01495     0.04886    -0.10598
  external pressure =       -3.26 kB  Pullay stress =        0.00 kB
 VOLUME and BASIS-vectors are now :
 -----------------------------------------------------------------------------
  energy-cutoff  :      600.00
  volume of cell :      578.48
      direct lattice vectors                 reciprocal lattice vectors
     5.198321127 -0.003021174 -0.009592246     0.192393663  0.003360319  0.011873465
    -0.099460812  5.690654122  0.001113069     0.000145225  0.175724693  0.023355528
    -1.161577205 -2.598380261 19.557179640     0.000094355 -0.000008353  0.051136611
  length of vectors
     5.198330855  5.691523349 19.763201083     0.192788985  0.177270047  0.051136699

VASP's OUTCAR for polymorph S827, relaxed in r2SCAN+D4
  FREE ENERGIE OF THE ION-ELECTRON SYSTEM (eV)
  ---------------------------------------------------
  free  energy   TOTEN  =      -317.08695326 eV
  energy  without entropy=     -317.08695326  energy(sigma->0) =     -317.08695326
  Edisp (eV):   -1.53895
  in kB      -3.30277    -3.59223    -3.34373     0.01410     0.04491    -0.12865
  external pressure =       -3.41 kB  Pullay stress =        0.00 kB
 VOLUME and BASIS-vectors are now :
 -----------------------------------------------------------------------------
  energy-cutoff  :      600.00
  volume of cell :      579.87
      direct lattice vectors                 reciprocal lattice vectors
     5.203509017 -0.003096641 -0.010587421     0.192204222  0.003361795  0.011900055
    -0.099639871  5.693903256  0.000795803     0.000152018  0.175625845  0.023346252
    -1.166402160 -2.600993852 19.573979807     0.000103956 -0.000005322  0.051093718
  length of vectors
     5.203520709  5.694775064 19.780453698     0.192601599  0.177170844  0.051093824
